# Phonons of F1-1 in DFT: KRbAgSn3F9

Calculated with VASP (r²SCAN+rVV10) and phonopy.

## The displacements

| Run | Atom | Displacement (Å) | Energy above the undisplaced cell (meV) | Restoring force over displacement (eV/Å²) | Electronic steps |
| --- | --- | --- | --- | --- | --- |
| 1 | F 1 | 0.0200 −0.0000 −0.0000 | 0.59 | 3.122 | 20 |
| 2 | F 1 | 0.0073 0.0186 −0.0000 | 0.60 | 4.350 | 22 |
| 3 | F 1 | 0.0021 0.0059 0.0190 | 0.22 | 2.106 | 21 |
| 4 | F 2 | 0.0200 −0.0000 −0.0000 | 0.94 | 5.015 | 22 |
| 5 | F 2 | 0.0073 0.0186 −0.0000 | 1.11 | 4.992 | 22 |
| 6 | F 2 | 0.0021 0.0059 0.0190 | 1.04 | 3.725 | 22 |
| 7 | F 3 | 0.0200 −0.0000 −0.0000 | 1.03 | 4.515 | 22 |
| 8 | F 3 | 0.0073 0.0186 −0.0000 | 1.19 | 4.805 | 20 |
| 9 | F 3 | 0.0021 0.0059 0.0190 | 2.41 | 12.624 | 21 |
| 10 | F 4 | 0.0200 −0.0000 −0.0000 | 1.14 | 6.514 | 21 |
| 11 | F 4 | 0.0073 0.0186 −0.0000 | 1.70 | 9.005 | 26 |
| 12 | F 4 | 0.0021 0.0059 0.0190 | 1.99 | 11.093 | 23 |
| 13 | F 5 | 0.0200 −0.0000 −0.0000 | 1.45 | 7.049 | 22 |
| 14 | F 5 | 0.0073 0.0186 −0.0000 | 1.79 | 8.150 | 21 |
| 15 | F 5 | 0.0021 0.0059 0.0190 | 0.92 | 5.128 | 22 |
| 16 | F 6 | 0.0200 −0.0000 −0.0000 | 1.22 | 5.716 | 24 |
| 17 | F 6 | 0.0073 0.0186 −0.0000 | 1.66 | 8.398 | 22 |
| 18 | F 6 | 0.0021 0.0059 0.0190 | 2.24 | 10.070 | 20 |
| 19 | F 7 | 0.0200 −0.0000 −0.0000 | 0.90 | 5.005 | 21 |
| 20 | F 7 | 0.0073 0.0186 −0.0000 | 1.05 | 4.983 | 20 |
| 21 | F 7 | 0.0021 0.0059 0.0190 | 0.61 | 3.850 | 21 |
| 22 | F 8 | 0.0200 −0.0000 −0.0000 | 1.42 | 7.401 | 20 |
| 23 | F 8 | 0.0073 0.0186 −0.0000 | 0.70 | 4.110 | 21 |
| 24 | F 8 | 0.0021 0.0059 0.0190 | 1.33 | 6.277 | 20 |
| 25 | F 9 | 0.0200 −0.0000 −0.0000 | 1.32 | 7.181 | 22 |
| 26 | F 9 | 0.0073 0.0186 −0.0000 | 1.34 | 7.799 | 22 |
| 27 | F 9 | 0.0021 0.0059 0.0190 | 0.78 | 4.334 | 23 |
| 28 | F 10 | 0.0200 −0.0000 −0.0000 | 1.05 | 4.325 | 22 |
| 29 | F 10 | 0.0073 0.0186 −0.0000 | 0.66 | 3.130 | 22 |
| 30 | F 10 | 0.0021 0.0059 0.0190 | 0.48 | 1.760 | 20 |
| 31 | F 11 | 0.0200 −0.0000 −0.0000 | 0.73 | 3.767 | 24 |
| 32 | F 11 | 0.0073 0.0186 −0.0000 | 0.76 | 3.295 | 21 |
| 33 | F 11 | 0.0021 0.0059 0.0190 | 0.58 | 2.520 | 25 |
| 34 | F 12 | 0.0200 −0.0000 −0.0000 | 0.95 | 3.983 | 20 |
| 35 | F 12 | 0.0073 0.0186 −0.0000 | 1.45 | 6.878 | 21 |
| 36 | F 12 | 0.0021 0.0059 0.0190 | 1.01 | 5.349 | 21 |
| 37 | F 13 | 0.0200 −0.0000 −0.0000 | 1.61 | 8.585 | 21 |
| 38 | F 13 | 0.0073 0.0186 −0.0000 | 1.02 | 5.830 | 22 |
| 39 | F 13 | 0.0021 0.0059 0.0190 | 1.83 | 9.943 | 20 |
| 40 | F 14 | 0.0200 −0.0000 −0.0000 | 1.65 | 7.530 | 20 |
| 41 | F 14 | 0.0073 0.0186 −0.0000 | 1.41 | 6.911 | 20 |
| 42 | F 14 | 0.0021 0.0059 0.0190 | 0.82 | 4.671 | 21 |
| 43 | F 15 | 0.0200 −0.0000 −0.0000 | 1.77 | 8.622 | 21 |
| 44 | F 15 | 0.0073 0.0186 −0.0000 | 1.38 | 6.221 | 21 |
| 45 | F 15 | 0.0021 0.0059 0.0190 | 2.08 | 9.713 | 21 |
| 46 | F 16 | 0.0200 −0.0000 −0.0000 | 0.59 | 3.267 | 23 |
| 47 | F 16 | 0.0073 0.0186 −0.0000 | 0.90 | 3.921 | 21 |
| 48 | F 16 | 0.0021 0.0059 0.0190 | 0.54 | 2.396 | 27 |
| 49 | F 17 | 0.0200 −0.0000 −0.0000 | 0.73 | 4.713 | 24 |
| 50 | F 17 | 0.0073 0.0186 −0.0000 | 0.82 | 4.478 | 22 |
| 51 | F 17 | 0.0021 0.0059 0.0190 | 2.43 | 11.500 | 21 |
| 52 | F 18 | 0.0200 −0.0000 −0.0000 | 1.51 | 8.462 | 22 |
| 53 | F 18 | 0.0073 0.0186 −0.0000 | 1.33 | 7.128 | 30 |
| 54 | F 18 | 0.0021 0.0059 0.0190 | 1.23 | 5.575 | 20 |
| 55 | K 19 | 0.0200 −0.0000 −0.0000 | 0.74 | 3.700 | 21 |
| 56 | K 19 | 0.0073 0.0186 −0.0000 | 0.70 | 3.555 | 20 |
| 57 | K 19 | 0.0021 0.0059 0.0190 | 0.46 | 2.311 | 20 |
| 58 | K 20 | 0.0200 −0.0000 −0.0000 | 0.67 | 3.604 | 30 |
| 59 | K 20 | 0.0073 0.0186 −0.0000 | 0.75 | 3.785 | 20 |
| 60 | K 20 | 0.0021 0.0059 0.0190 | 0.48 | 2.506 | 20 |
| 61 | Rb 21 | 0.0200 −0.0000 −0.0000 | 0.62 | 3.285 | 21 |
| 62 | Rb 21 | 0.0073 0.0186 −0.0000 | 0.67 | 3.366 | 20 |
| 63 | Rb 21 | 0.0021 0.0059 0.0190 | 0.65 | 2.972 | 21 |
| 64 | Rb 22 | 0.0200 −0.0000 −0.0000 | 0.66 | 3.256 | 22 |
| 65 | Rb 22 | 0.0073 0.0186 −0.0000 | 0.65 | 3.166 | 20 |
| 66 | Rb 22 | 0.0021 0.0059 0.0190 | 0.49 | 2.602 | 21 |
| 67 | Ag 23 | 0.0200 −0.0000 −0.0000 | −0.10 | 0.856 | 23 |
| 68 | Ag 23 | 0.0073 0.0186 −0.0000 | 0.43 | 0.759 | 20 |
| 69 | Ag 23 | 0.0021 0.0059 0.0190 | 1.68 | 7.859 | 21 |
| 70 | Ag 24 | 0.0200 −0.0000 −0.0000 | 0.76 | 3.571 | 20 |
| 71 | Ag 24 | 0.0073 0.0186 −0.0000 | 0.67 | 3.745 | 22 |
| 72 | Ag 24 | 0.0021 0.0059 0.0190 | 0.86 | 4.637 | 24 |
| 73 | Sn 25 | 0.0200 −0.0000 −0.0000 | 4.01 | 19.005 | 21 |
| 74 | Sn 25 | 0.0073 0.0186 −0.0000 | 2.78 | 14.755 | 20 |
| 75 | Sn 25 | 0.0021 0.0059 0.0190 | 3.78 | 18.780 | 20 |
| 76 | Sn 26 | 0.0200 −0.0000 −0.0000 | 2.59 | 12.425 | 22 |
| 77 | Sn 26 | 0.0073 0.0186 −0.0000 | 3.09 | 13.727 | 21 |
| 78 | Sn 26 | 0.0021 0.0059 0.0190 | 4.44 | 22.177 | 21 |
| 79 | Sn 27 | 0.0200 −0.0000 −0.0000 | 2.93 | 13.803 | 21 |
| 80 | Sn 27 | 0.0073 0.0186 −0.0000 | 2.66 | 14.345 | 22 |
| 81 | Sn 27 | 0.0021 0.0059 0.0190 | 4.95 | 23.968 | 20 |
| 82 | Sn 28 | 0.0200 −0.0000 −0.0000 | 3.13 | 14.741 | 21 |
| 83 | Sn 28 | 0.0073 0.0186 −0.0000 | 3.68 | 19.129 | 22 |
| 84 | Sn 28 | 0.0021 0.0059 0.0190 | 3.76 | 19.351 | 20 |
| 85 | Sn 29 | 0.0200 −0.0000 −0.0000 | 3.02 | 14.233 | 20 |
| 86 | Sn 29 | 0.0073 0.0186 −0.0000 | 2.53 | 13.683 | 21 |
| 87 | Sn 29 | 0.0021 0.0059 0.0190 | 4.84 | 25.375 | 21 |
| 88 | Sn 30 | 0.0200 −0.0000 −0.0000 | 2.52 | 13.621 | 22 |
| 89 | Sn 30 | 0.0073 0.0186 −0.0000 | 2.55 | 12.366 | 21 |
| 90 | Sn 30 | 0.0021 0.0059 0.0190 | 4.63 | 22.617 | 20 |
| 91 | F 1 | −0.0200 0.0000 0.0000 | 0.67 | 3.136 | 22 |
| 92 | F 1 | −0.0073 −0.0186 0.0000 | 1.12 | 4.240 | 21 |
| 93 | F 1 | −0.0021 −0.0059 −0.0190 | 0.64 | 2.131 | 22 |
| 94 | F 2 | −0.0200 0.0000 0.0000 | 1.06 | 4.976 | 20 |
| 95 | F 2 | −0.0073 −0.0186 0.0000 | 0.88 | 4.922 | 21 |
| 96 | F 2 | −0.0021 −0.0059 −0.0190 | 0.47 | 3.787 | 23 |
| 97 | F 3 | −0.0200 0.0000 0.0000 | 0.78 | 4.467 | 20 |
| 98 | F 3 | −0.0073 −0.0186 0.0000 | 0.70 | 4.650 | 20 |
| 99 | F 3 | −0.0021 −0.0059 −0.0190 | 2.42 | 11.579 | 23 |
| 100 | F 4 | −0.0200 0.0000 0.0000 | 1.44 | 6.379 | 20 |
| 101 | F 4 | −0.0073 −0.0186 0.0000 | 1.88 | 8.805 | 20 |
| 102 | F 4 | −0.0021 −0.0059 −0.0190 | 2.27 | 10.261 | 24 |
| 103 | F 5 | −0.0200 0.0000 0.0000 | 1.40 | 7.176 | 23 |
| 104 | F 5 | −0.0073 −0.0186 0.0000 | 1.50 | 8.309 | 21 |
| 105 | F 5 | −0.0021 −0.0059 −0.0190 | 1.15 | 5.229 | 22 |
| 106 | F 6 | −0.0200 0.0000 0.0000 | 1.06 | 5.668 | 21 |
| 107 | F 6 | −0.0073 −0.0186 0.0000 | 1.74 | 8.603 | 21 |
| 108 | F 6 | −0.0021 −0.0059 −0.0190 | 1.97 | 10.933 | 22 |
| 109 | F 7 | −0.0200 0.0000 0.0000 | 1.12 | 5.048 | 23 |
| 110 | F 7 | −0.0073 −0.0186 0.0000 | 0.97 | 5.076 | 25 |
| 111 | F 7 | −0.0021 −0.0059 −0.0190 | 0.93 | 3.795 | 20 |
| 112 | F 8 | −0.0200 0.0000 0.0000 | 1.47 | 7.052 | 21 |
| 113 | F 8 | −0.0073 −0.0186 0.0000 | 0.95 | 4.135 | 21 |
| 114 | F 8 | −0.0021 −0.0059 −0.0190 | 1.19 | 6.322 | 20 |
| 115 | F 9 | −0.0200 0.0000 0.0000 | 1.54 | 7.050 | 22 |
| 116 | F 9 | −0.0073 −0.0186 0.0000 | 1.76 | 7.644 | 21 |
| 117 | F 9 | −0.0021 −0.0059 −0.0190 | 0.95 | 4.302 | 20 |
| 118 | F 10 | −0.0200 0.0000 0.0000 | 0.68 | 4.347 | 23 |
| 119 | F 10 | −0.0073 −0.0186 0.0000 | 0.58 | 3.071 | 22 |
| 120 | F 10 | −0.0021 −0.0059 −0.0190 | 0.22 | 1.762 | 20 |
| 121 | F 11 | −0.0200 0.0000 0.0000 | 0.78 | 3.797 | 20 |
| 122 | F 11 | −0.0073 −0.0186 0.0000 | 0.56 | 3.318 | 22 |
| 123 | F 11 | −0.0021 −0.0059 −0.0190 | 0.46 | 2.699 | 21 |
| 124 | F 12 | −0.0200 0.0000 0.0000 | 0.64 | 3.937 | 21 |
| 125 | F 12 | −0.0073 −0.0186 0.0000 | 1.35 | 7.099 | 22 |
| 126 | F 12 | −0.0021 −0.0059 −0.0190 | 1.13 | 5.371 | 20 |
| 127 | F 13 | −0.0200 0.0000 0.0000 | 1.77 | 8.325 | 20 |
| 128 | F 13 | −0.0073 −0.0186 0.0000 | 1.32 | 5.870 | 20 |
| 129 | F 13 | −0.0021 −0.0059 −0.0190 | 1.99 | 9.196 | 21 |
| 130 | F 14 | −0.0200 0.0000 0.0000 | 1.40 | 7.726 | 21 |
| 131 | F 14 | −0.0073 −0.0186 0.0000 | 1.39 | 7.080 | 30 |
| 132 | F 14 | −0.0021 −0.0059 −0.0190 | 1.06 | 4.770 | 20 |
| 133 | F 15 | −0.0200 0.0000 0.0000 | 1.68 | 8.759 | 26 |
| 134 | F 15 | −0.0073 −0.0186 0.0000 | 1.09 | 6.186 | 21 |
| 135 | F 15 | −0.0021 −0.0059 −0.0190 | 1.89 | 10.253 | 21 |
| 136 | F 16 | −0.0200 0.0000 0.0000 | 0.71 | 3.273 | 20 |
| 137 | F 16 | −0.0073 −0.0186 0.0000 | 0.65 | 3.821 | 21 |
| 138 | F 16 | −0.0021 −0.0059 −0.0190 | 0.43 | 2.343 | 21 |
| 139 | F 17 | −0.0200 0.0000 0.0000 | 1.15 | 4.677 | 24 |
| 140 | F 17 | −0.0073 −0.0186 0.0000 | 0.96 | 4.434 | 20 |
| 141 | F 17 | −0.0021 −0.0059 −0.0190 | 2.37 | 12.558 | 20 |
| 142 | F 18 | −0.0200 0.0000 0.0000 | 1.82 | 8.181 | 20 |
| 143 | F 18 | −0.0073 −0.0186 0.0000 | 1.48 | 6.927 | 21 |
| 144 | F 18 | −0.0021 −0.0059 −0.0190 | 0.97 | 5.428 | 22 |
| 145 | K 19 | −0.0200 0.0000 0.0000 | 0.75 | 3.675 | 27 |
| 146 | K 19 | −0.0073 −0.0186 0.0000 | 0.72 | 3.562 | 20 |
| 147 | K 19 | −0.0021 −0.0059 −0.0190 | 0.45 | 2.219 | 20 |
| 148 | K 20 | −0.0200 0.0000 0.0000 | 0.76 | 3.621 | 23 |
| 149 | K 20 | −0.0073 −0.0186 0.0000 | 0.76 | 3.792 | 23 |
| 150 | K 20 | −0.0021 −0.0059 −0.0190 | 0.55 | 2.606 | 21 |
| 151 | Rb 21 | −0.0200 0.0000 0.0000 | 0.69 | 3.299 | 22 |
| 152 | Rb 21 | −0.0073 −0.0186 0.0000 | 0.67 | 3.344 | 26 |
| 153 | Rb 21 | −0.0021 −0.0059 −0.0190 | 0.53 | 2.968 | 22 |
| 154 | Rb 22 | −0.0200 0.0000 0.0000 | 0.64 | 3.265 | 21 |
| 155 | Rb 22 | −0.0073 −0.0186 0.0000 | 0.62 | 3.176 | 20 |
| 156 | Rb 22 | −0.0021 −0.0059 −0.0190 | 0.56 | 2.642 | 21 |
| 157 | Ag 23 | −0.0200 0.0000 0.0000 | 0.42 | 0.790 | 25 |
| 158 | Ag 23 | −0.0073 −0.0186 0.0000 | −0.14 | 0.709 | 20 |
| 159 | Ag 23 | −0.0021 −0.0059 −0.0190 | 1.45 | 7.876 | 21 |
| 160 | Ag 24 | −0.0200 0.0000 0.0000 | 0.73 | 3.785 | 22 |
| 161 | Ag 24 | −0.0073 −0.0186 0.0000 | 0.81 | 3.618 | 20 |
| 162 | Ag 24 | −0.0021 −0.0059 −0.0190 | 1.04 | 4.833 | 21 |
| 163 | Sn 25 | −0.0200 0.0000 0.0000 | 3.74 | 19.731 | 20 |
| 164 | Sn 25 | −0.0073 −0.0186 0.0000 | 3.20 | 15.048 | 21 |
| 165 | Sn 25 | −0.0021 −0.0059 −0.0190 | 3.91 | 19.595 | 22 |
| 166 | Sn 26 | −0.0200 0.0000 0.0000 | 2.37 | 12.389 | 23 |
| 167 | Sn 26 | −0.0073 −0.0186 0.0000 | 2.33 | 13.515 | 22 |
| 168 | Sn 26 | −0.0021 −0.0059 −0.0190 | 4.15 | 20.838 | 23 |
| 169 | Sn 27 | −0.0200 0.0000 0.0000 | 2.58 | 13.744 | 21 |
| 170 | Sn 27 | −0.0073 −0.0186 0.0000 | 3.16 | 14.770 | 21 |
| 171 | Sn 27 | −0.0021 −0.0059 −0.0190 | 4.82 | 25.046 | 21 |
| 172 | Sn 28 | −0.0200 0.0000 0.0000 | 2.78 | 14.798 | 21 |
| 173 | Sn 28 | −0.0073 −0.0186 0.0000 | 3.89 | 18.864 | 20 |
| 174 | Sn 28 | −0.0021 −0.0059 −0.0190 | 3.74 | 18.222 | 20 |
| 175 | Sn 29 | −0.0200 0.0000 0.0000 | 2.64 | 14.136 | 21 |
| 176 | Sn 29 | −0.0073 −0.0186 0.0000 | 2.91 | 13.478 | 21 |
| 177 | Sn 29 | −0.0021 −0.0059 −0.0190 | 5.24 | 25.065 | 21 |
| 178 | Sn 30 | −0.0200 0.0000 0.0000 | 2.89 | 13.409 | 21 |
| 179 | Sn 30 | −0.0073 −0.0186 0.0000 | 2.32 | 12.077 | 26 |
| 180 | Sn 30 | −0.0021 −0.0059 −0.0190 | 4.52 | 23.238 | 20 |

## The run that the report quotes

```
DAV:  15    -0.357442186223E+03   -0.12203E-04   -0.87369E-05  5408   0.518E-02    0.617E-03
DAV:  16    -0.357442191510E+03   -0.52866E-05   -0.57155E-05  4448   0.489E-02    0.588E-03
DAV:  17    -0.357442195320E+03   -0.38103E-05   -0.38803E-05  4184   0.337E-02    0.730E-03
DAV:  18    -0.357442197419E+03   -0.20992E-05   -0.24512E-05  3992   0.336E-02    0.118E-02
DAV:  19    -0.357442198951E+03   -0.15321E-05   -0.15364E-05  3920   0.227E-02    0.152E-02
DAV:  20    -0.357442199954E+03   -0.10027E-05   -0.91151E-06  3440   0.223E-02    0.190E-02
DAV:  21    -0.357442200570E+03   -0.61530E-06   -0.57177E-06  3280   0.164E-02
   1 F= -.35744220E+03 E0= -.35744220E+03  d E =-.180133E-53
```

```
  FREE ENERGIE OF THE ION-ELECTRON SYSTEM (eV)
  ---------------------------------------------------
  free  energy   TOTEN  =      -357.44220057 eV

  energy  without entropy=     -357.44220057  energy(sigma->0) =     -357.44220057
 POSITION                                       TOTAL-FORCE (eV/Angst)
 -----------------------------------------------------------------------------------
      5.10108      5.90420      8.84232         0.003624      0.013803      0.006925
      8.97762      6.11200      5.28331         0.000600     -0.004930     -0.020095
      3.62026      7.34545      6.90703        -0.008256     -0.010274      0.001737
      1.80182      3.57078      4.61000         0.003653     -0.004140     -0.003783
      4.00520      5.41386      4.52072         0.001858     -0.003006     -0.002974
      7.63198      5.47026      1.80834         0.001963      0.003539     -0.003819
      7.92603      2.90194      1.19212        -0.005426      0.031922      0.063623
      3.34988      7.62535      9.95126         0.000001      0.005418     -0.000234
      5.43865      3.58786      1.83424         0.003530      0.001471      0.008656
      8.00100      2.80478      8.27381        -0.006680     -0.000209     -0.008831
      4.31623      2.97040      5.52917         0.002862     -0.007994     -0.008344
      7.01828      5.03880      7.13383        -0.006757      0.001675     -0.000654
      6.70214      7.31150      4.63783        -0.000662      0.005370     -0.005091
      6.49803      1.74799      4.61230        -0.002247      0.002232     -0.003887
      2.74120      1.68858      1.91084         0.132217      0.061000      0.179235
      5.08077      6.06689      0.92596         0.016753     -0.026379      0.024275
      7.19980      4.69532     10.20721         0.001676      0.002781     -0.003191
      2.95022      7.28464      1.96639        -0.072808     -0.042675      0.132028
      5.22768      1.06862      2.29077         0.002945     -0.002097     -0.000434
      4.22270      7.95747      4.26236         0.000458     -0.003177      0.026330
      2.82626      4.50145      2.08220         0.005805      0.008836     -0.004925
      6.61963      4.51193      4.32594        -0.001107     -0.000260      0.006941
      2.95780      4.23026      8.56798        -0.002444     -0.014464      0.090666
      7.30672      8.69589      8.54841        -0.004694      0.008824      0.002021
      4.62805      8.01970      8.49154        -0.004958      0.021595      0.002365
      6.60407      4.42435      0.43259        -0.024689      0.003407     -0.019161
      2.89819      4.57744      5.94865        -0.007773      0.014051      0.019919
      6.20758      4.00845      8.61826        -0.010101      0.008475      0.008162
      1.41898      1.07767      0.55916        -0.030774     -0.063204     -0.500480
      8.03147      7.89550      6.02726         0.011431     -0.011591      0.013020
 -----------------------------------------------------------------------------------
    total drift:                                0.002804      0.006210     -0.000475
```

## Frequencies at the wave vectors that the supercell holds, in THz

Further known sources of error: the phonons' missing dipole–dipole term.
